# Phonons of S9 in DFT: VCo5F20

Calculated with VASP (r²SCAN+rVV10) and phonopy.

## The displacements

| Run | Atom | Displacement (Å) | Energy above the undisplaced cell (meV) | Restoring force over displacement (eV/Å²) | Electronic steps |
| --- | --- | --- | --- | --- | --- |
| 1 | F 1 | 0.0134 −0.0148 0.0001 | 1.35 | 6.952 | 44 |
| 2 | F 1 | 0.0136 0.0147 −0.0001 | 0.92 | 5.137 | 43 |
| 3 | F 1 | 0.0001 0.0035 0.0197 | 3.05 | 15.301 | 43 |
| 4 | F 3 | 0.0134 −0.0148 0.0001 | 2.81 | 16.282 | 41 |
| 5 | F 3 | 0.0136 0.0147 −0.0001 | 0.80 | 4.074 | 43 |
| 6 | F 3 | 0.0001 0.0035 0.0197 | 0.83 | 4.813 | 42 |
| 7 | F 5 | 0.0134 −0.0148 0.0001 | 3.34 | 15.121 | 46 |
| 8 | F 5 | 0.0136 0.0147 −0.0001 | 0.84 | 3.770 | 40 |
| 9 | F 5 | 0.0001 0.0035 0.0197 | 0.89 | 4.231 | 41 |
| 10 | F 7 | 0.0134 −0.0148 0.0001 | 0.98 | 4.443 | 40 |
| 11 | F 7 | 0.0136 0.0147 −0.0001 | 2.48 | 12.108 | 45 |
| 12 | F 7 | 0.0001 0.0035 0.0197 | 1.79 | 8.780 | 43 |
| 13 | F 9 | 0.0134 −0.0148 0.0001 | 0.67 | 3.367 | 45 |
| 14 | F 9 | 0.0136 0.0147 −0.0001 | 1.03 | 5.314 | 40 |
| 15 | F 9 | 0.0001 0.0035 0.0197 | 2.61 | 13.766 | 43 |
| 16 | F 11 | 0.0134 −0.0148 0.0001 | 0.76 | 4.331 | 41 |
| 17 | F 11 | 0.0136 0.0147 −0.0001 | 2.53 | 12.303 | 44 |
| 18 | F 11 | 0.0001 0.0035 0.0197 | 1.42 | 7.234 | 41 |
| 19 | F 13 | 0.0134 −0.0148 0.0001 | 1.83 | 8.592 | 40 |
| 20 | F 13 | 0.0136 0.0147 −0.0001 | 0.67 | 3.522 | 44 |
| 21 | F 13 | 0.0001 0.0035 0.0197 | 2.00 | 10.550 | 43 |
| 22 | F 15 | 0.0134 −0.0148 0.0001 | 1.04 | 4.552 | 40 |
| 23 | F 15 | 0.0136 0.0147 −0.0001 | 3.46 | 17.509 | 44 |
| 24 | F 15 | 0.0001 0.0035 0.0197 | 0.91 | 4.504 | 44 |
| 25 | F 17 | 0.0134 −0.0148 0.0001 | 0.93 | 4.287 | 42 |
| 26 | F 17 | 0.0136 0.0147 −0.0001 | 5.13 | 25.568 | 43 |
| 27 | F 17 | 0.0001 0.0035 0.0197 | 0.54 | 4.858 | 40 |
| 28 | F 19 | 0.0134 −0.0148 0.0001 | 5.03 | 25.349 | 42 |
| 29 | F 19 | 0.0136 0.0147 −0.0001 | 1.03 | 5.246 | 42 |
| 30 | F 19 | 0.0001 0.0035 0.0197 | 2.01 | 9.367 | 40 |
| 31 | F 21 | 0.0134 −0.0148 0.0001 | 1.90 | 9.514 | 43 |
| 32 | F 21 | 0.0136 0.0147 −0.0001 | 1.04 | 4.461 | 43 |
| 33 | F 21 | 0.0001 0.0035 0.0197 | 2.65 | 13.147 | 44 |
| 34 | F 23 | 0.0134 −0.0148 0.0001 | 0.77 | 4.190 | 42 |
| 35 | F 23 | 0.0136 0.0147 −0.0001 | 3.09 | 14.649 | 43 |
| 36 | F 23 | 0.0001 0.0035 0.0197 | 1.02 | 5.205 | 43 |
| 37 | F 25 | 0.0134 −0.0148 0.0001 | 0.96 | 4.231 | 39 |
| 38 | F 25 | 0.0136 0.0147 −0.0001 | 2.88 | 14.984 | 40 |
| 39 | F 25 | 0.0001 0.0035 0.0197 | 0.92 | 4.823 | 41 |
| 40 | F 27 | 0.0134 −0.0148 0.0001 | 1.03 | 4.852 | 46 |
| 41 | F 27 | 0.0136 0.0147 −0.0001 | 4.64 | 25.276 | 43 |
| 42 | F 27 | 0.0001 0.0035 0.0197 | 1.11 | 5.729 | 43 |
| 43 | F 29 | 0.0134 −0.0148 0.0001 | 2.90 | 13.729 | 44 |
| 44 | F 29 | 0.0136 0.0147 −0.0001 | 0.82 | 4.450 | 43 |
| 45 | F 29 | 0.0001 0.0035 0.0197 | 1.12 | 5.240 | 43 |
| 46 | F 31 | 0.0134 −0.0148 0.0001 | 0.99 | 5.192 | 41 |
| 47 | F 31 | 0.0136 0.0147 −0.0001 | 1.97 | 9.837 | 42 |
| 48 | F 31 | 0.0001 0.0035 0.0197 | 2.25 | 11.377 | 45 |
| 49 | F 33 | 0.0134 −0.0148 0.0001 | 2.65 | 13.935 | 42 |
| 50 | F 33 | 0.0136 0.0147 −0.0001 | 1.05 | 4.378 | 40 |
| 51 | F 33 | 0.0001 0.0035 0.0197 | 0.89 | 5.223 | 40 |
| 52 | F 35 | 0.0134 −0.0148 0.0001 | 0.97 | 4.616 | 41 |
| 53 | F 35 | 0.0136 0.0147 −0.0001 | 0.83 | 4.364 | 40 |
| 54 | F 35 | 0.0001 0.0035 0.0197 | 2.77 | 14.100 | 44 |
| 55 | F 37 | 0.0134 −0.0148 0.0001 | 0.95 | 4.156 | 41 |
| 56 | F 37 | 0.0136 0.0147 −0.0001 | 0.63 | 2.922 | 40 |
| 57 | F 37 | 0.0001 0.0035 0.0197 | 4.34 | 20.571 | 39 |
| 58 | F 39 | 0.0134 −0.0148 0.0001 | 4.21 | 20.922 | 43 |
| 59 | F 39 | 0.0136 0.0147 −0.0001 | 1.76 | 9.228 | 42 |
| 60 | F 39 | 0.0001 0.0035 0.0197 | 1.68 | 8.069 | 42 |
| 61 | V 41 | 0.0134 −0.0148 0.0001 | 9.74 | 49.148 | 40 |
| 62 | V 41 | 0.0136 0.0147 −0.0001 | 8.26 | 40.967 | 43 |
| 63 | V 41 | 0.0001 0.0035 0.0197 | 7.38 | 36.360 | 41 |
| 64 | Co 43 | 0.0134 −0.0148 0.0001 | 4.14 | 21.074 | 43 |
| 65 | Co 43 | 0.0136 0.0147 −0.0001 | 3.32 | 17.222 | 42 |
| 66 | Co 43 | 0.0001 0.0035 0.0197 | 4.06 | 20.651 | 41 |
| 67 | Co 45 | 0.0134 −0.0148 0.0001 | 4.52 | 24.391 | 41 |
| 68 | Co 45 | 0.0136 0.0147 −0.0001 | 3.62 | 17.749 | 42 |
| 69 | Co 45 | 0.0001 0.0035 0.0197 | 3.41 | 14.165 | 42 |
| 70 | Co 47 | 0.0134 −0.0148 0.0001 | 3.62 | 17.662 | 42 |
| 71 | Co 47 | 0.0136 0.0147 −0.0001 | 3.69 | 18.265 | 43 |
| 72 | Co 47 | 0.0001 0.0035 0.0197 | 4.66 | 25.058 | 44 |
| 73 | Co 49 | 0.0134 −0.0148 0.0001 | 3.15 | 16.189 | 43 |
| 74 | Co 49 | 0.0136 0.0147 −0.0001 | 3.50 | 16.615 | 42 |
| 75 | Co 49 | 0.0001 0.0035 0.0197 | 5.67 | 27.268 | 43 |
| 76 | Co 51 | 0.0134 −0.0148 0.0001 | 2.89 | 15.683 | 42 |
| 77 | Co 51 | 0.0136 0.0147 −0.0001 | 6.37 | 32.078 | 43 |
| 78 | Co 51 | 0.0001 0.0035 0.0197 | 3.91 | 19.212 | 45 |
| 79 | F 1 | −0.0134 0.0148 −0.0001 | 1.45 | 7.041 | 40 |
| 80 | F 1 | −0.0136 −0.0147 0.0001 | 1.14 | 5.138 | 43 |
| 81 | F 1 | −0.0001 −0.0035 −0.0197 | 2.90 | 14.512 | 42 |
| 82 | F 3 | −0.0134 0.0148 −0.0001 | 3.43 | 15.221 | 46 |
| 83 | F 3 | −0.0136 −0.0147 0.0001 | 0.84 | 4.150 | 40 |
| 84 | F 3 | −0.0001 −0.0035 −0.0197 | 1.11 | 4.714 | 42 |
| 85 | F 5 | −0.0134 0.0148 −0.0001 | 2.81 | 15.952 | 41 |
| 86 | F 5 | −0.0136 −0.0147 0.0001 | 0.67 | 3.768 | 40 |
| 87 | F 5 | −0.0001 −0.0035 −0.0197 | 0.78 | 4.123 | 44 |
| 88 | F 7 | −0.0134 0.0148 −0.0001 | 0.79 | 4.405 | 44 |
| 89 | F 7 | −0.0136 −0.0147 0.0001 | 2.23 | 11.478 | 43 |
| 90 | F 7 | −0.0001 −0.0035 −0.0197 | 1.66 | 8.459 | 41 |
| 91 | F 9 | −0.0134 0.0148 −0.0001 | 0.72 | 3.546 | 43 |
| 92 | F 9 | −0.0136 −0.0147 0.0001 | 1.12 | 5.442 | 42 |
| 93 | F 9 | −0.0001 −0.0035 −0.0197 | 2.98 | 14.387 | 42 |
| 94 | F 11 | −0.0134 0.0148 −0.0001 | 0.96 | 4.312 | 43 |
| 95 | F 11 | −0.0136 −0.0147 0.0001 | 2.42 | 12.415 | 44 |
| 96 | F 11 | −0.0001 −0.0035 −0.0197 | 1.54 | 7.574 | 40 |
| 97 | F 13 | −0.0134 0.0148 −0.0001 | 1.74 | 9.262 | 41 |
| 98 | F 13 | −0.0136 −0.0147 0.0001 | 0.74 | 3.528 | 43 |
| 99 | F 13 | −0.0001 −0.0035 −0.0197 | 2.07 | 9.774 | 42 |
| 100 | F 15 | −0.0134 0.0148 −0.0001 | 0.82 | 4.752 | 40 |
| 101 | F 15 | −0.0136 −0.0147 0.0001 | 3.53 | 17.677 | 44 |
| 102 | F 15 | −0.0001 −0.0035 −0.0197 | 0.87 | 4.438 | 44 |
| 103 | F 17 | −0.0134 0.0148 −0.0001 | 0.78 | 4.186 | 44 |
| 104 | F 17 | −0.0136 −0.0147 0.0001 | 5.59 | 28.056 | 42 |
| 105 | F 17 | −0.0001 −0.0035 −0.0197 | 1.45 | 5.024 | 43 |
| 106 | F 19 | −0.0134 0.0148 −0.0001 | 4.66 | 23.087 | 43 |
| 107 | F 19 | −0.0136 −0.0147 0.0001 | 1.06 | 5.207 | 44 |
| 108 | F 19 | −0.0001 −0.0035 −0.0197 | 1.77 | 9.563 | 44 |
| 109 | F 21 | −0.0134 0.0148 −0.0001 | 1.82 | 9.084 | 44 |
| 110 | F 21 | −0.0136 −0.0147 0.0001 | 0.76 | 4.454 | 41 |
| 111 | F 21 | −0.0001 −0.0035 −0.0197 | 2.86 | 14.195 | 41 |
| 112 | F 23 | −0.0134 0.0148 −0.0001 | 0.90 | 4.099 | 42 |
| 113 | F 23 | −0.0136 −0.0147 0.0001 | 2.68 | 14.336 | 41 |
| 114 | F 23 | −0.0001 −0.0035 −0.0197 | 1.05 | 5.235 | 44 |
| 115 | F 25 | −0.0134 0.0148 −0.0001 | 0.78 | 4.385 | 43 |
| 116 | F 25 | −0.0136 −0.0147 0.0001 | 3.07 | 14.942 | 43 |
| 117 | F 25 | −0.0001 −0.0035 −0.0197 | 0.98 | 4.741 | 44 |
| 118 | F 27 | −0.0134 0.0148 −0.0001 | 0.90 | 4.792 | 42 |
| 119 | F 27 | −0.0136 −0.0147 0.0001 | 4.99 | 22.825 | 42 |
| 120 | F 27 | −0.0001 −0.0035 −0.0197 | 1.19 | 5.856 | 43 |
| 121 | F 29 | −0.0134 0.0148 −0.0001 | 2.58 | 13.857 | 43 |
| 122 | F 29 | −0.0136 −0.0147 0.0001 | 0.94 | 4.303 | 41 |
| 123 | F 29 | −0.0001 −0.0035 −0.0197 | 0.94 | 5.214 | 44 |
| 124 | F 31 | −0.0134 0.0148 −0.0001 | 1.06 | 5.040 | 41 |
| 125 | F 31 | −0.0136 −0.0147 0.0001 | 2.08 | 10.415 | 42 |
| 126 | F 31 | −0.0001 −0.0035 −0.0197 | 2.16 | 10.764 | 43 |
| 127 | F 33 | −0.0134 0.0148 −0.0001 | 2.95 | 14.143 | 43 |
| 128 | F 33 | −0.0136 −0.0147 0.0001 | 0.73 | 4.514 | 44 |
| 129 | F 33 | −0.0001 −0.0035 −0.0197 | 1.19 | 5.295 | 42 |
| 130 | F 35 | −0.0134 0.0148 −0.0001 | 0.85 | 4.532 | 42 |
| 131 | F 35 | −0.0136 −0.0147 0.0001 | 0.91 | 4.330 | 43 |
| 132 | F 35 | −0.0001 −0.0035 −0.0197 | 2.83 | 14.137 | 42 |
| 133 | F 37 | −0.0134 0.0148 −0.0001 | 0.70 | 4.021 | 44 |
| 134 | F 37 | −0.0136 −0.0147 0.0001 | 0.52 | 2.757 | 43 |
| 135 | F 37 | −0.0001 −0.0035 −0.0197 | 4.29 | 22.575 | 42 |
| 136 | F 39 | −0.0134 0.0148 −0.0001 | 4.55 | 22.934 | 41 |
| 137 | F 39 | −0.0136 −0.0147 0.0001 | 1.93 | 9.155 | 41 |
| 138 | F 39 | −0.0001 −0.0035 −0.0197 | 1.53 | 7.980 | 40 |
| 139 | V 41 | −0.0134 0.0148 −0.0001 | 10.01 | 49.623 | 41 |
| 140 | V 41 | −0.0136 −0.0147 0.0001 | 7.77 | 39.170 | 42 |
| 141 | V 41 | −0.0001 −0.0035 −0.0197 | 7.16 | 36.402 | 41 |
| 142 | Co 43 | −0.0134 0.0148 −0.0001 | 4.31 | 21.294 | 44 |
| 143 | Co 43 | −0.0136 −0.0147 0.0001 | 3.26 | 16.416 | 45 |
| 144 | Co 43 | −0.0001 −0.0035 −0.0197 | 4.28 | 20.705 | 42 |
| 145 | Co 45 | −0.0134 0.0148 −0.0001 | 4.83 | 23.223 | 41 |
| 146 | Co 45 | −0.0136 −0.0147 0.0001 | 3.58 | 18.933 | 42 |
| 147 | Co 45 | −0.0001 −0.0035 −0.0197 | 2.85 | 16.894 | 44 |
| 148 | Co 47 | −0.0134 0.0148 −0.0001 | 3.54 | 17.643 | 42 |
| 149 | Co 47 | −0.0136 −0.0147 0.0001 | 3.73 | 18.808 | 41 |
| 150 | Co 47 | −0.0001 −0.0035 −0.0197 | 4.75 | 22.531 | 44 |
| 151 | Co 49 | −0.0134 0.0148 −0.0001 | 3.23 | 15.955 | 43 |
| 152 | Co 49 | −0.0136 −0.0147 0.0001 | 3.51 | 18.113 | 40 |
| 153 | Co 49 | −0.0001 −0.0035 −0.0197 | 5.15 | 26.476 | 43 |
| 154 | Co 51 | −0.0134 0.0148 −0.0001 | 3.16 | 14.696 | 43 |
| 155 | Co 51 | −0.0136 −0.0147 0.0001 | 6.52 | 32.516 | 44 |
| 156 | Co 51 | −0.0001 −0.0035 −0.0197 | 3.56 | 18.746 | 44 |

## The run that the report quotes

```
DAV:  34    -0.403479064276E+03   -0.35204E-04   -0.24677E-04 22896   0.252E-01    0.296E-02
DAV:  35    -0.403479085351E+03   -0.21075E-04   -0.13368E-04 21280   0.219E-01    0.265E-02
DAV:  36    -0.403479089599E+03   -0.42480E-05   -0.16117E-04 19784   0.285E-01    0.224E-02
DAV:  37    -0.403479108873E+03   -0.19273E-04   -0.15176E-04 22456   0.143E-01    0.166E-02
DAV:  38    -0.403479115066E+03   -0.61930E-05   -0.30798E-05 18576   0.125E-01    0.134E-02
DAV:  39    -0.403479116894E+03   -0.18282E-05   -0.89301E-06 11936   0.468E-02    0.121E-02
DAV:  40    -0.403479115913E+03    0.98093E-06   -0.99547E-06 12280   0.896E-02
   1 F= -.40347912E+03 E0= -.40347912E+03  d E =-.106608E-37  mag=    39.9999
```

```
  FREE ENERGIE OF THE ION-ELECTRON SYSTEM (eV)
  ---------------------------------------------------
  free  energy   TOTEN  =      -403.47911591 eV

  energy  without entropy=     -403.47911591  energy(sigma->0) =     -403.47911591
 POSITION                                       TOTAL-FORCE (eV/Angst)
 -----------------------------------------------------------------------------------
      6.76864      0.05051      5.35936         0.073231     -0.035953      0.043296
      1.92929      0.04875      5.36902         0.000741      0.004289     -0.003642
      1.08593      1.16070      3.01077         0.013701     -0.011006      0.008635
      5.92528      1.16247      3.00112         0.013002     -0.008939      0.004555
      4.11731      4.51789      3.94208        -0.008002      0.002043      0.003437
      4.06983     -0.77415      3.97894        -0.018157      0.008817     -0.004726
      6.06628     -1.07221      7.65228         0.018422     -0.024838     -0.004168
      6.11375      4.21984      7.61543        -0.025301      0.001726      0.000281
      4.39361      2.96758      1.73543        -0.000693      0.000780      0.009737
      4.34613     -2.32447      1.77229        -0.000983      0.000490      0.011498
      4.26482      3.69337     11.09715         0.003184     -0.002625     -0.000005
      4.21734     -1.59867     11.13401        -0.001536     -0.006169      0.007650
      1.92969      2.94035      9.98411         0.002520      0.004094      0.001603
      6.76904      2.94212      9.97446        -0.005054      0.009189      0.005622
      5.84869     -0.34573      0.44690        -0.002674      0.006679      0.000299
      1.00934     -0.34749      0.45655        -0.005457      0.003655     -0.000117
      8.99473      0.68554      6.40936         0.102678      0.016787     -0.014550
      4.15538      0.68378      6.41901        -0.012775      0.003568      0.022115
      6.80047      1.25041      7.59964         0.194790     -0.324093     -0.154143
      1.96112      1.24865      7.60930        -0.007580      0.014514     -0.004169
      3.59839      4.86007      8.57587         0.040347     -0.040242      0.059382
      3.55091     -0.43198      8.61273        -0.011913     -0.001899     -0.000468
      6.52104     -1.41802      2.95240        -0.005116     -0.011562     -0.000297
      6.56852      3.87403      2.91555        -0.005645     -0.008026      0.001282
      3.46512      1.83837      3.95870        -0.001140      0.011010      0.003769
      8.30447      1.84013      3.94905         0.005850      0.009707     -0.002189
      4.38107      2.26729      8.79067        -0.002213      0.016557     -0.006886
      4.33359     -3.02475      8.82753         0.007552      0.004154     -0.000130
      6.60709     -3.04258      0.50369        -0.000131      0.006080     -0.006154
      6.65457      2.24946      0.46683        -0.005140      0.009224     -0.005851
      5.67858      0.08456     10.08659        -0.000673     -0.002914      0.009494
      5.72606      5.37661     10.04973        -0.002861     -0.006633     -0.008924
      8.34813      1.04407     11.26421         0.001565     -0.013298      0.009159
      3.50878      1.04231     11.27386        -0.003709     -0.008470      0.009945
      3.34177      0.39641      1.63977         0.001122      0.004350     -0.001603
      8.18111      0.39818      1.63011        -0.001356      0.003679     -0.008401
      5.70751     -2.58480      5.27304         0.002446      0.000825      0.004417
      5.75499      2.70724      5.23618        -0.010460      0.009565     -0.001886
      3.33584      3.57090      6.47195         0.130756     -0.368904     -0.109071
      3.28836     -1.72115      6.50881        -0.000100      0.016003     -0.001650
      7.62453     -0.14620      6.96244        -0.590911      0.785614      0.147936
      2.77176     -0.13314      6.97202         0.045305     -0.035225     -0.009815
      2.65077      2.67371     11.69923         0.002320     -0.000026      0.009710
      7.49011      2.67547     11.68957         0.005303      0.002680      0.005014
      7.44307      0.20170      3.40822        -0.019468     -0.004377      0.010198
      2.60372      0.19994      3.41787         0.007247     -0.017980     -0.021748
      5.01589     -2.00665      0.11367        -0.001155     -0.002148     -0.000561
      5.06337      3.28539      0.07681        -0.003241      0.000562      0.014364
      5.04330     -2.46314      3.68700        -0.010631     -0.002143     -0.021096
      5.09077      2.82890      3.65014         0.007501     -0.013316     -0.023361
      5.11507     -1.55558      9.24933         0.018875      0.015614     -0.020067
      5.16255      3.73646      9.21247         0.065616     -0.021470      0.032282
 -----------------------------------------------------------------------------------
    total drift:                                0.011186     -0.026704      0.001428
```

## Frequencies at the wave vectors that the supercell holds, in THz

(0.500, 0.500, 0.000): 2.10 2.25 2.40 2.53 2.56 2.84 3.08 3.15 3.22 3.39 3.68 3.78 3.84 4.05 4.10 4.22 4.38 4.45 4.61 4.65 4.86 5.01 5.12 5.27 5.29 5.38 5.66 5.77 5.89 5.98 6.18 6.20 6.69 6.83 6.97 7.20 7.31 7.48 7.64 7.90 8.16 8.30 8.63 8.87 8.93 9.23 9.48 9.68 9.78 9.99 10.03 10.71 10.91 11.19 11.45 11.65 11.95 12.25 12.50 12.84 14.01 14.14 14.25 14.40 14.58 15.59 15.68 15.98 16.05 16.22 16.83 17.10 17.68 20.69 20.87 21.53 23.49 23.82

Further known sources of error: the form of the fit or interpolation; the phonons' missing dipole–dipole term.
